# A pull to the peak of the stress for S8: PoPtO3

Its self-consistent runs, the preliminary ones and those for corrections included. Energies and band edges depend on the cutoff and k-points, and different programs and functionals share no zero. A gap that is reported also takes in k-points off these meshes. More runs aren't shown, and the results use them
| Program | Functional | Cutoff (eV) | Cell | Å³/atom | k-points | Energy (eV) | Band edges on its mesh (eV) | Pressure (GPa) | Largest force (eV/Å) |
| --- | --- | --- | --- | --- | --- | --- | --- | --- | --- |
| Our DFT code | r2scan+rvv10 | 500 | Pt4Po4O12 | 13.775 | 18 | −124547.78707 | 12.9787 14.2246 | −0.418 | 0.0023 |
| Our DFT code | r2scan+rvv10 | 500 | Pt4Po4O12 | 13.933 | 18 | −124547.77278 | 12.7551 14.0089 | −1.473 | 0.0012 |
| Our DFT code | r2scan+rvv10 | 500 | Pt4Po4O12 | 13.890 | 18 | −124547.76875 | 12.8169 14.0678 | −1.530 | 0.0007 |
| Our DFT code | r2scan+rvv10 | 500 | Pt4Po4O12 | 13.759 | 18 | −124547.78750 | 13.0019 14.2473 | −0.271 | 0.0022 |
| Our DFT code | r2scan+rvv10 | 500 | Pt4Po4O12 | 13.879 | 18 | −124547.68582 | 12.8450 14.1043 | −0.952 | 0.0017 |
| Our DFT code | r2scan+rvv10 | 500 | Pt4Po4O12 | 13.894 | 18 | −124547.68638 | 12.8236 14.0831 | −1.052 | 0.0013 |
| Our DFT code | r2scan+rvv10 | 500 | Pt4Po4O12 | 14.055 | 18 | −124547.38124 | 12.6004 13.9114 | −1.849 | 0.0027 |
| Our DFT code | r2scan+rvv10 | 500 | Pt4Po4O12 | 14.079 | 18 | −124547.38129 | 12.5670 13.8767 | −2.021 | 0.0099 |
| Our DFT code | r2scan+rvv10 | 500 | Pt4Po4O12 | 14.243 | 18 | −124546.91089 | 12.3485 13.7037 | −2.574 | 0.0028 |
| Our DFT code | r2scan+rvv10 | 500 | Pt4Po4O12 | 14.280 | 18 | −124546.91165 | 12.3029 13.6550 | −2.739 | 0.0110 |
| Our DFT code | r2scan+rvv10 | 500 | Pt4Po4O12 | 14.300 | 18 | −124546.91196 | 12.2784 13.6290 | −2.813 | 0.0106 |
| Our DFT code | r2scan+rvv10 | 500 | Pt4Po4O12 | 14.501 | 18 | −124546.32217 | 12.0398 13.3938 | −3.111 | 0.0045 |
| Our DFT code | r2scan+rvv10 | 500 | Pt4Po4O12 | 14.570 | 18 | −124546.32576 | 11.9607 13.3056 | −3.270 | 0.0104 |
| Our DFT code | r2scan+rvv10 | 500 | Pt4Po4O12 | 14.589 | 18 | −124546.32607 | 11.9385 13.2801 | −3.315 | 0.0034 |
| Our DFT code | r2scan+rvv10 | 500 | Pt4Po4O12 | 14.864 | 18 | −124545.68433 | 11.6332 12.8706 | −3.305 | 0.0022 |
| Our DFT code | r2scan+rvv10 | 500 | Pt4Po4O12 | 14.956 | 18 | −124545.69065 | 11.5359 12.7596 | −3.373 | 0.0063 |
| Our DFT code | r2scan+rvv10 | 500 | Pt4Po4O12 | 14.979 | 18 | −124545.69081 | 11.5096 12.7318 | −3.438 | 0.0104 |
| Our DFT code | r2scan+rvv10 | 500 | Pt4Po4O12 | 15.357 | 18 | −124545.05032 | 11.1198 12.2446 | −3.263 | 0.0132 |
| Our DFT code | r2scan+rvv10 | 500 | Pt4Po4O12 | 15.416 | 18 | −124545.05295 | 11.0551 12.1787 | −3.313 | 0.0092 |
| Our DFT code | r2scan+rvv10 | 500 | Pt4Po4O12 | 15.500 | 18 | −124545.05420 | 10.9707 12.0881 | −3.395 | 0.0058 |
| Our DFT code | r2scan+rvv10 | 500 | Pt4Po4O12 | 16.010 | 18 | −124544.41866 | 10.4796 11.4796 | −3.458 | 0.0109 |
| Our DFT code | r2scan+rvv10 | 500 | Pt4Po4O12 | 15.952 | 18 | −124544.41953 | 10.5339 11.5420 | −3.434 | 0.0059 |
| Our DFT code | r2scan+rvv10 | 500 | Pt4Po4O12 | 16.394 | 18 | −124543.76671 | 10.1377 11.0060 | −3.637 | 0.0046 |
| Our DFT code | r2scan+rvv10 | 500 | Pt4Po4O12 | 16.394 | 28 | −124543.76700 | 10.1849 11.0060 | −3.637 | 0.0046 |
| Our DFT code | r2scan+rvv10 | 500 | Pt4Po4O12 | 16.363 | 28 | −124543.76709 | 10.2137 11.0379 | −3.555 | 0.0122 |
| Our DFT code | r2scan+rvv10 | 500 | Pt4Po4O12 | 16.378 | 28 | −124543.76732 | 10.1994 11.0220 | −3.634 | 0.0026 |
| Our DFT code | r2scan+rvv10 | 500 | Pt4Po4O12 | 16.792 | 28 | −124543.07759 | 9.8616 10.5087 | −4.001 | 0.0140 |
| Our DFT code | r2scan+rvv10 | 500 | Pt4Po4O12 | 16.755 | 28 | −124543.07985 | 9.8933 10.5470 | −3.937 | 0.0055 |
| Our DFT code | r2scan+rvv10 | 500 | Pt4Po4O12 | 16.704 | 28 | −124543.08078 | 9.9383 10.5966 | −3.850 | 0.0058 |
| Our DFT code | r2scan+rvv10 | 500 | Pt4Po4O12 | 17.017 | 28 | −124542.36250 | 9.7100 10.1835 | −4.067 | 0.0104 |
| Our DFT code | r2scan+rvv10 | 500 | Pt4Po4O12 | 16.984 | 28 | −124542.36259 | 9.7373 10.2145 | −4.000 | 0.0050 |
| Our DFT code | r2scan+rvv10 | 500 | Pt4Po4O12 | 17.250 | 28 | −124541.62785 |  | −4.036 | 0.0108 |
| Our DFT code | r2scan+rvv10 | 500 | Pt4Po4O12 | 17.501 | 28 | −124540.89541 |  | −3.949 | 0.0092 |
| Our DFT code | r2scan+rvv10 | 500 | Pt4Po4O12 | 17.561 | 28 | −124540.89672 |  | −4.060 | 0.0103 |
| Our DFT code | r2scan+rvv10 | 500 | Pt4Po4O12 | 17.862 | 28 | −124540.17362 |  | −4.104 | 0.0108 |
| Our DFT code | r2scan+rvv10 | 500 | Pt4Po4O12 | 17.862 | 60 | −124540.17391 |  | −4.104 | 0.0111 |
| Our DFT code | r2scan+rvv10 | 500 | Pt4Po4O12 | 17.836 | 60 | −124540.18245 |  | −4.057 | 0.0061 |
| Our DFT code | r2scan+rvv10 | 500 | Pt4Po4O12 | 17.529 | 60 | −124540.24819 |  | −3.348 | 0.0116 |
| Our DFT code | r2scan+rvv10 | 500 | Pt4Po4O12 | 17.215 | 60 | −124540.42285 |  | −2.981 | 0.0075 |
| Our DFT code | r2scan+rvv10 | 500 | Pt4Po4O12 | 16.891 | 60 | −124540.68631 |  | −3.899 | 0.0038 |
| Our DFT code | r2scan+rvv10 | 500 | Pt4Po4O12 | 16.556 | 60 | −124541.07680 |  | −5.532 | 0.0047 |
| Our DFT code | r2scan+rvv10 | 500 | Pt4Po4O12 | 16.209 | 60 | −124541.58067 |  | −7.942 | 0.0107 |
| Our DFT code | r2scan+rvv10 | 500 | Pt4Po4O12 | 15.850 | 60 | −124543.87155 | 10.7339 11.7728 | −9.391 | 0.0065 |
| Our DFT code | r2scan+rvv10 | 500 | Pt4Po4O12 | 15.480 | 18 | −124544.57860 | 11.1348 12.2921 | −7.325 | 0.0077 |
| Our DFT code | r2scan+rvv10 | 500 | Pt4Po4O12 | 14.987 | 18 | −124545.01417 | 11.7231 12.8875 | −4.293 | 0.0048 |
| Our DFT code | r2scan+rvv10 | 500 | Pt4Po4O12 | 14.518 | 18 | −124545.11055 | 12.2820 13.3235 | −1.713 | 0.0096 |
| Our DFT code | r2scan+rvv10 | 500 | Pt4Po4O12 | 14.471 | 18 | −124545.11088 | 12.3400 13.3817 | −1.451 | 0.0118 |
| Our DFT code | r2scan+rvv10 | 500 | Pt4Po4O12 | 14.485 | 18 | −124545.11086 | 12.3210 13.3603 | −1.571 | 0.0038 |
| Our DFT code | r2scan+rvv10 | 500 | Pt4Po4O12 | 17.713 | 28 | −124540.53361 |  | −4.038 | 0.0093 |
| Our DFT code | r2scan+rvv10 | 500 | Pt4Po4O12 | 17.745 | 28 | −124540.53426 |  | −4.081 | 0.0112 |
